# Thermal expansion and heat capacity: Zn3Ag2As2O9, polymorph S17

The nominal charges in Zn3Ag2As2O9 are Zn +2, Ag +1, As +5 and O -2.

Thermal expansion and heat capacity of polymorph S17, from harmonic phonons in the learned potential
| At 300 K | Value | Error bar | The bar covers |
| --- | --- | --- | --- |
| Volume expansion, first order (10⁻⁶/K) | 41.5 | ±6.4 | supercell, mesh and strain; the two theories |
| Volume expansion, quasi-harmonic over volume (10⁻⁶/K) | 35.1 | ±6.7 | the two theories; the fit's range |
| Grüneisen parameter, αBV/Cv | 1.21 | ±0.19 | supercell, mesh and strain; the two theories |
| Cp (J/(K mol of atoms)) | 19.53 | ±0.10 | supercell, mesh and strain; the expansion's bar |
| Vibrational entropy (J/(K mol of atoms)) | 24.59 | ±0.01 | supercell, mesh and strain |
| Static bulk modulus (GPa) | 73.7 | ±0.4 | supercell, mesh and strain |
| Bulk modulus, quasi-harmonic over volume (GPa) | 65.3 | ±2.2 | the fit's range |
| Cp (J/(g K)) | 0.443 | ±0.002 | supercell, mesh and strain; the expansion's bar |
| Debye temperature of the hot limit, from the mean square frequency (K) | 810 | not calculated | nothing |

Linear expansion of S17 at 300 K, to first order (10⁻⁶/K)
| Run | Along a | Along b | Along c | Least principal value | Middle | Greatest |
| --- | --- | --- | --- | --- | --- | --- |
| Main | 29.2 | 9.6 | 2.8 | −2.7 | 12.9 | 31.3 |
| Repeated with other settings | 32.3 | 14.7 | −6.3 | −11.4 | 18.5 | 33.6 |

Against temperature
| T (K) | Volume expansion, first order (10⁻⁶/K) | Volume expansion, quasi-harmonic over volume (10⁻⁶/K) | Cp, first order (J/(g K)) | Bulk modulus, quasi-harmonic over volume (GPa) |
| --- | --- | --- | --- | --- |
| 100 | 30.7 | 25.8 | 0.231 | 68.5 |
| 200 | 38.2 | 32.4 | 0.366 | 66.8 |
| 300 | 41.5 | 35.1 | 0.443 | 65.3 |
| 400 | 43.2 | 36.2 | 0.489 | 63.9 |
| 600 | 44.9 | 36.3 | 0.537 | 61.6 |
| 900 | 45.8 | none | 0.569 | none |

Sources of the error bar on the first-order volume expansion of S17, added in quadrature
| Source | Arithmetic | Change (10⁻⁶/K) |
| --- | --- | --- |
| supercell, mesh and strain | 40.74 − 41.46 | −0.72 |
| the two theories | 35.07 − 41.46 | −6.39 |

Limits and warnings
No bar covers anharmonicity beyond the quasi-harmonic level or the functional's error.
For Ag in S17 47% of the rms force isn't harmonic at 300 K, so that element's motion is rough from there.
No separate long-range electric term is added to the phonons, so the splitting of longitudinal from transverse optical modes is missing at Γ and rough near it.
Values above room temperature assume that the phase survives.

Wall time and hardware
The relaxation and the phonons at rest, under strain and at each volume, with their tests, in the learned potential, for S17 (64 atoms in the cell): 269 s on one H100 and 20 CPU cores, both shared with up to five other calculations.
